# Optical properties: Ba3Ta4Ga13, polymorph F1-4

Ba3Ta4Ga13 is treated as an alloy, with no charges.

Optical properties of Ba3Ta4Ga13 in polymorph F1-4
Structure: F1-4 (Cm), 40 atoms
Method: independent electrons in r²SCAN+rVV10, with an assumed damping of 0.1 eV
Left out: excitons, local fields (not in the ±; a field response has them), transitions that need a phonon, spin–orbit coupling in the spectrum, bands over 18 eV up, off-diagonal parts between bands


VASP, squared plasma energy along x, y, z (eV²; no gap; filling smeared by 0.2 eV; no spin)
2×2×2: 0.000, 0.000, 0.000
3×2×2: 0.114, 1.977, 0.079
4×2×2: 0.356, 11.307, 0.569
mean without 2×2×2, where symmetry cancels every velocity: 0.235, 6.642, 0.324
used in its place: principal plasma energies from a separate interpolation of the bands in BoltzTraP2 (their errors aren't in the ± below), along their own axes: 0.708 eV along (1.00, 0.00, 0.00), 1.560 eV along (0.00, 0.00, 1.00) and 2.709 eV along (0.00, 1.00, 0.00)
no free electrons' plasma edge (ε₁ is already positive at 0.1 eV) along: x, z

Highest prominent peak of the loss function below 16 eV
13.2 eV: 1.78

Colour of reflected daylight (CIELAB)
L* 81, a* 1, b* 0

Values (of the mean spectrum of three close k-meshes; ± is their scatter, and at least the last digit; the count along a₂ and a₃ wasn't varied)
Plasma energy of the free electrons, as a root mean square (eV): 1.85
Least principal plasma energy (eV): 0.71
Greatest principal plasma energy (eV): 2.71
Plasma edge along y, where ε₁ first rises through zero (eV): 0.13 ± 0.02
Reflectance at 193 nm (%): 55.3 ± 1.5
Reflectance at 450 nm (%): 58.4 ± 2.0
Reflectance at 589 nm (%): 58.3 ± 1.6
Reflectance at 1550 nm (%): 65.9 ± 1.0

Wall time and hardware
Rough PBE steps, only to start the orbitals (for the spectrum; the 3 starts that it took to settle the electrons), in VASP at 600 eV, 40 atoms of F1-4 (Cm), 33 k-points, 300 bands: 1648 s on 60 CPU cores (AMD EPYC)
r²SCAN+rVV10, self-consistent (for the spectrum; the 4 passes that it took to settle the electrons), in VASP at 600 eV, 40 atoms of F1-4 (Cm), 33 k-points, 300 bands: 11935 s on 60 CPU cores (AMD EPYC)
r²SCAN+rVV10, dielectric function at the held density (for the spectrum), in VASP at 600 eV, 40 atoms of F1-4 (Cm), 6 k-points, 500 bands: 153 s on 60 CPU cores (AMD EPYC)
r²SCAN+rVV10, dielectric function at the held density (for the spectrum), in VASP at 600 eV, 40 atoms of F1-4 (Cm), 8 k-points, 510 bands: 195 s on 60 CPU cores (AMD EPYC)
r²SCAN+rVV10, dielectric function at the held density (for the spectrum), in VASP at 600 eV, 40 atoms of F1-4 (Cm), 10 k-points, 540 bands: 327 s on 60 CPU cores (AMD EPYC)

Further known sources of error: the limited number of empty bands.
